# Thermal expansion and heat capacity: Na2Li2TiSiF12, polymorph F2

The nominal charges in Na2Li2TiSiF12 are Na +1, Li +1, Ti +4, Si +4 and F -1.

Thermal expansion and heat capacity of polymorph F2, from harmonic phonons in the learned potential
Polymorph F2's values are those of ordering S19 (C2, 54 atoms) alone. It stands for 98% of the weight at 300 K, which is its own and that of any other orderings that weren't calculated and are assigned to it. It is periodic, so disorder among the sites isn't included.
| At 300 K | Value | Error bar | The bar covers |
| --- | --- | --- | --- |
| Volume expansion, first order (10⁻⁶/K) | 81.2 | ±1.0 | supercell, mesh and strain; the potential against DFT |
| Grüneisen parameter, αBV/Cv | 1.11 | ±0.01 | supercell, mesh and strain; the potential against DFT |
| Cp (J/(K mol of atoms)) | 20.17 | ±0.01 | supercell, mesh and strain; the expansion's bar |
| Vibrational entropy (J/(K mol of atoms)) | 21.30 | ±0.01 | supercell, mesh and strain; the potential against DFT |
| Static bulk modulus (GPa) | 38.4 | ±0.1 | supercell, mesh and strain; the potential against DFT |
| Cp (J/(g K)) | 0.998 | ±0.001 | supercell, mesh and strain; the expansion's bar |
| Debye temperature of the hot limit, from the mean square frequency (K) | 728 | not calculated | nothing |

Linear expansion of F2 at 300 K, to first order (10⁻⁶/K)
| Run | Along a | Along b | Along c | Least principal value | Middle | Greatest |
| --- | --- | --- | --- | --- | --- | --- |
| Main | 28.1 | 27.8 | 27.7 | 24.3 | 27.8 | 29.2 |
| Repeated with other settings | 28.6 | 28.3 | 27.0 | 24.2 | 28.3 | 29.3 |

Against temperature
| T (K) | Volume expansion, first order (10⁻⁶/K) | Volume expansion, quasi-harmonic over volume (10⁻⁶/K) | Cp, first order (J/(g K)) | Bulk modulus, quasi-harmonic over volume (GPa) |
| --- | --- | --- | --- | --- |
| 100 | 44.0 | none | 0.432 | none |
| 200 | 71.0 | none | 0.799 | none |
| 300 | 81.2 | none | 0.998 | none |
| 400 | 85.9 | none | 1.109 | none |
| 600 | 89.8 | none | 1.223 | none |

Sources of the error bar on the first-order volume expansion of F2, added in quadrature
| Source | Arithmetic | Change (10⁻⁶/K) |
| --- | --- | --- |
| supercell, mesh and strain | 81.78 − 81.24 | 0.54 |
| the potential against DFT | 81.24 × (1.00²/0.99 − 1) | 0.82 |

Limits and warnings
No bar covers anharmonicity beyond the quasi-harmonic level or the functional's error. The test against DFT enters only as overall ratios of the forces in a fixed cell, and strains nothing, so the potential's error can be far over these bars, most of all in the bulk modulus.
For F2 the route over volume gave too little to compare with, so the expansion's bar lacks the two theories' difference, which may be its largest part.
For Li in F2 48% of the rms force isn't harmonic at 300 K, so that element's motion is rough from there.
No separate long-range electric term is added to the phonons, so the splitting of longitudinal from transverse optical modes is missing at Γ and rough near it.
Values above room temperature assume that the phase survives.

Wall time and hardware
The relaxation and the phonons at rest, under strain and at each volume, with their tests, in the learned potential, for F2 (54 atoms in the cell): 85 s on one H100 and 20 CPU cores, both shared with up to five other calculations.
